# Excerpts of the magnetic runs: YMnCNO3 (part 3 of 3)

These runs are our DFT code's, and start from VASP's structure. Unless another functional is named they are based on r²SCAN, with a Hubbard U where the polymorph has one.

The nominal charges in YMnCNO3 are Y +3, Mn +2, C +4, N -3 and O -2.

The order that is called the lowest from here on, polymorph S3
udud in 100/010/001

Heisenberg fit, E = −Σ J s·s′ over pairs of unit spins within 7.0 Å, polymorph S3: 32 orders, rms energy 53.695 meV, rms miss of an order that is left out 1.705 meV
pair   distance (Å)  pairs a cell  J (meV)  error (meV)
Mn–Mn  3.03–3.03     1             -16.211  0.234
Mn–Mn  3.16–3.16     1             -6.200   0.236
Mn–Mn  3.59–3.59     4             -1.448   0.058
Mn–Mn  4.70–4.70     2             -4.156   0.117
Mn–Mn  4.78–4.78     2             -2.946   0.118
Mn–Mn  5.62–5.62     1             -1.993   0.232
Mn–Mn  5.85–5.85     2             -0.265   0.126
Mn–Mn  5.93–5.95     3             -0.419   0.110
Mn–Mn  6.04–6.04     2             -0.098   0.120
Mn–Mn  6.12–6.13     2             -0.090   0.120
Mn–Mn  6.67–6.67     2             -0.080   0.113
Mn–Mn  6.75–6.75     2             -0.031   0.119
Mn–Mn  6.82–6.82     2             -0.029   0.117
Mn–Mn  6.94–6.95     4             -0.008   0.081

Our DFT code, HSE06, polymorph S3, the lowest order, run in supercell 100/010/001
Crystal: 28 atoms, lattice volume = 349.837 Å³
Magnetization: 0.0000 μB (106.0000 up, 106.0000 down)
Absolute magnetization: 19.5911 μB (∫|ρ↑−ρ↓|, with the PAW one-centre terms)
E sigma→0 (E₀):  -40367.144843 eV

Our DFT code, HSE06, polymorph S3, a rival (uudd in 100/010/001), run in supercell 100/010/001
Crystal: 28 atoms, lattice volume = 349.837 Å³
Magnetization: 0.0000 μB (106.0000 up, 106.0000 down)
Absolute magnetization: 19.6549 μB (∫|ρ↑−ρ↓|, with the PAW one-centre terms)
E sigma→0 (E₀):  -40367.141671 eV

That rival above the lowest order, polymorph S3. It is the closest among the orders that fit one supercell with the lowest, kept their moments before the hybrid and differ from it in the fitted pairs' alignments. The hybrid's difference is rounded to a hundredth of a meV
functional  meV a primitive cell
r²SCAN+U    1.528
HSE06       3.170

Classical Monte Carlo on the fitted couplings, without anisotropy, polymorph S3. The order parameter m is the root of the spins' share in their strongest wavevector, and the other columns are the largest cell's. χ is from the net moment's mean square with nothing subtracted, so in a cell with a net moment it grows with the cell
T (K)  m, 320 spins  m, 1344 spins  m, 4320 spins  C (k_B a spin)  χ (μB/T a spin)  net moment / saturation  wavevector
7.96   0.892         0.883          0.878          1.21            0.0187           0.003                    0 0 0
10     0.859         0.849          0.846          1.10            0.0185           0.003                    0 0 0
13.1   0.812         0.792          0.787          1.21            0.0187           0.004                    0 0 0
17.3   0.725         0.700          0.691          1.12            0.0188           0.004                    0 0 0
21.4   0.614         0.584          0.555          1.46            0.0207           0.005                    0 0 0
28.4   0.351         0.201          0.133          1.09            0.0228           0.006                    0 0 0.167
37.8   0.260         0.152          0.094          0.66            0.022            0.007                    0 0 0.167
50     0.240         0.134          0.080          0.54            0.0208           0.007                    0 0.1 0
62     0.230         0.123          0.073          0.42            0.0219           0.008                    0 0.1 0.5

Peaks in that Monte Carlo, polymorph S3
spins  peak of m's variance (K)  maximum of smoothed C (K)  its height (k_B a spin)
320    25.47                     24.7                       1.77
1344   25.75                     24.7                       1.83
4320   25.82                     24.7                       1.65
peak of m's variance for 8 sets of couplings drawn from the fit's errors, each cooled through half as many temperatures, 320 spins (K): 23.5, 26.81, 28.69, 25.9, 30.35, 29.37, 25.92, 24.23
their standard deviation (K): 2.44
m at the lowest temperature (2 K), from the smallest cell to the largest: 0.974, 0.972, 0.971
the largest cell's strongest wavevector at the 39 temperatures below the peak: 0 0 0 at 39
its highest m there: 0.971

The lowest order after its own relaxation in r²SCAN+U+D4, polymorph S3
state         atoms  volume (Å³ an atom)  space group  E (eV)       gap (eV)  moments (μB)
lowest order  28     12.479               P2           -40449.5849  3.584     Mn +4.14,-4.07,+4.07,-4.14


Our DFT code, the lowest of the runs with spin–orbit coupling, polymorph S3. Fully relativistic potentials give this energy a zero of its own
Magnetization: |M| = 0.0000 μB,  M = (+0.0000, -0.0000, -0.0000) μB
E sigma→0 (E₀):  -40423.585903 eV
--- Hubbard shell moments (per corrected site; Tr N in electrons; μ in μ_B) ---
  shell 0 (Mn): Tr N=5.1899  μ_S=(-0.0005, +4.0029, +2.5436)  μ_L=(+0.0000, +0.0004, +0.0003)  μ=(-0.0005, +4.0033, +2.5438)
  shell 1 (Mn): Tr N=5.1945  μ_S=(+0.0005, -3.9785, -2.5280)  μ_L=(-0.0000, -0.0005, -0.0004)  μ=(+0.0005, -3.9789, -2.5284)
  shell 2 (Mn): Tr N=5.1945  μ_S=(-0.0005, +3.9785, +2.5281)  μ_L=(-0.0000, +0.0005, +0.0004)  μ=(-0.0005, +3.9790, +2.5285)
  shell 3 (Mn): Tr N=5.1899  μ_S=(+0.0005, -4.0029, -2.5436)  μ_L=(+0.0000, -0.0004, -0.0003)  μ=(+0.0005, -4.0033, -2.5438)



Our DFT code, high-frequency dielectric tensor by linear response in HSE06, polymorph S3, and the hybrid's share of exact exchange
  3.335   -0.000   -0.000
 -0.000    4.042   -0.239
 -0.000   -0.239    3.445
3 / trace = 3 / 10.821 = 0.277
Our DFT code warned that the k-mesh looks too coarse for this response.

On the structure relaxed in r2SCAN+EpsX+D4, polymorph S3 (28 atoms, P2, 12.224 Å³ an atom). The gaps are between the points of a coarse k-mesh, and so are upper limits
method and order                E (eV)        gap (eV)  net moment (μB)  moments (μB)
r2SCAN+EpsX+D4, lowest order    -40440.47017  5.474     0.0              Mn +4.12,-4.04,+4.04,-4.12
r2SCAN+EpsX+D4, parallel spins  -40440.34837  4.675     20.0             O |m| 0.01 to 0.18 Mn +4.13,+4.05,+4.05,+4.13
HSE06+D4, lowest order          -40372.38157  4.001     0.0              Mn +4.07,-3.98,+3.98,-4.07

The lowest order's own cell after that relaxation, and its moments over 0.3 μB, polymorph S3
a =   3.5852  -0.0001   0.0001  (Å; length 3.585)
b =   0.0007   7.5259  -0.0029  (Å; length 7.526)
c =   0.0003   3.4241  12.6842  (Å; length 13.138)
element  fractional position   moment (μB)
Mn       0.1783 0.8791 0.6206  +4.12
Mn       0.7233 0.2444 0.9534  -4.04
Mn       0.7232 0.8989 0.1247  +4.04
Mn       0.1784 0.2642 0.4575  -4.12

Starting structure, polymorph S5, as r²SCAN+rVV10 relaxed it
atoms  volume (Å³ an atom)
56     12.459

Our DFT code, linear response in r²SCAN+U, polymorph S5, in a first state, with U in = Mn 4.0 eV, cell repeated 1×1×1
Crystal: 56 atoms, lattice volume = 697.693 Å³
Mn (atom 40 and its equivalents): n₀ = 5.2001, χ₀ = -0.0536 eV⁻¹, χ = -0.0444 eV⁻¹, U = 3.867 eV
Mn (atom 41 and its equivalents): n₀ = 5.1926, χ₀ = -0.0500 eV⁻¹, χ = -0.0422 eV⁻¹, U = 3.716 eV
Mn (atom 43 and its equivalents): n₀ = 5.2037, χ₀ = -0.0544 eV⁻¹, χ = -0.0449 eV⁻¹, U = 3.885 eV
Mn (atom 45 and its equivalents): n₀ = 5.1843, χ₀ = -0.0476 eV⁻¹, χ = -0.0407 eV⁻¹, U = 3.552 eV

Our DFT code, linear response in r²SCAN+U, polymorph S5, in the lowest state of the search below, with U in = Mn 3.75 eV, cell repeated 1×1×1
Crystal: 56 atoms, lattice volume = 697.693 Å³
Mn (atom 40 and its equivalents): n₀ = 5.2038, χ₀ = -0.0554 eV⁻¹, χ = -0.0455 eV⁻¹, U = 3.903 eV
Mn (atom 41 and its equivalents): n₀ = 5.1962, χ₀ = -0.0516 eV⁻¹, χ = -0.0432 eV⁻¹, U = 3.751 eV
Mn (atom 43 and its equivalents): n₀ = 5.2074, χ₀ = -0.0561 eV⁻¹, χ = -0.0460 eV⁻¹, U = 3.920 eV
Mn (atom 45 and its equivalents): n₀ = 5.1877, χ₀ = -0.0491 eV⁻¹, χ = -0.0417 eV⁻¹, U = 3.590 eV

U by element, polymorph S5. The U used comes from the state before the last search, as the mean over that element's sites, and the last column is how far it moves when recalculated in that search's lowest state
element  U used (eV)  from             change (eV)
Mn       3.75         linear response  0.04

Occupation-matrix control in r²SCAN+U, polymorph S5, Mn with 5 electrons: 5 of 5 starts converged (the shell has 1 high-spin filling), and the lowest 5 are listed
start                        above lowest (eV an ion)  gap (eV)  moments (μB)
↑ z2 xz yz x2-y2 xy, ↓ none  0.0000                    3.11      O |m| 0.01 to 0.14 Mn |m| 4.03 to 4.09
↑ xz yz x2-y2 xy, ↓ xy       1.8683                    2.37      Mn |m| 2.46 to 2.52
↑ xz yz x2-y2 xy, ↓ xz       1.8694                    2.26      Mn |m| 2.47 to 2.51
↑ xz yz xy, ↓ xz yz          2.3466                    3.17      Mn |m| 0.82 to 0.85
↑ xz yz xy, ↓ xz xy          2.3572                    3.04      Mn |m| 0.82 to 0.84

Our DFT code, U-ramping in r²SCAN+U, polymorph S5 (some columns)
ramp step   1: up U = 0.0000 eV  F+E_penalty+E_count = -80898.81567833 eV  (n_scf = 24, accepted)
ramp step   2: up U = 0.2500 eV  F+E_penalty+E_count = -80898.45304736 eV  (n_scf = 11, accepted)
ramp step   3: up U = 0.5000 eV  F+E_penalty+E_count = -80898.09825013 eV  (n_scf = 11, accepted)
ramp step   4: up U = 1.0000 eV  F+E_penalty+E_count = -80897.41121983 eV  (n_scf = 12, accepted)
ramp step   5: up U = 1.5000 eV  F+E_penalty+E_count = -80896.75281247 eV  (n_scf = 12, accepted)
ramp step   6: up U = 2.2500 eV  F+E_penalty+E_count = -80895.81534071 eV  (n_scf = 13, accepted)
ramp step   7: up U = 3.0000 eV  F+E_penalty+E_count = -80894.93366240 eV  (n_scf = 13, accepted)
ramp step   8: up U = 3.7500 eV  F+E_penalty+E_count = -80894.10335085 eV  (n_scf = 12, accepted)

The routes to the ground state at that U, polymorph S5. Each is named for its start, which the run is free to leave. The fillings tried have the nominal charge's count of electrons, or one within an electron of it. Where none of them beat the state that the search began with, an element's lowest filling is that state's
route                          E (eV)        gap (eV)  moments (μB)
lowest of all                  -80894.27809  3.566     Mn -4.02,+4.06,-4.06,+4.03,-4.03,+4.09,-4.09,+4.02
each element's lowest filling  -80894.10335  3.11      O |m| 0.01 to 0.14 Mn +4.03,+4.07,+4.07,+4.04,+4.04,+4.09,+4.09,+4.03
Our code's search              -80894.27809  3.566     Mn -4.02,+4.06,-4.06,+4.03,-4.03,+4.09,-4.09,+4.02
U-ramping                      -80894.10335  3.11      O |m| 0.01 to 0.14 Mn +4.03,+4.07,+4.07,+4.04,+4.04,+4.09,+4.09,+4.03

The state that goes on, after relaxation of the cell and atoms in r²SCAN+U+D4, polymorph S5
state      atoms  volume (Å³ an atom)  space group  E (eV)        gap (eV)  moments (μB)
filling 1  56     12.608               P-1          -80898.87187  3.059     O |m| 0.01 to 0.13 Mn +4.10,+4.12,+4.12,+4.10,+4.10,+4.15,+4.15,+4.10

The primitive cell to which the supercells and wavevectors below refer, and its spins, polymorph S5
a =   7.2508   0.0285  -0.0116  (Å; length 7.251)
b =  -3.5216   7.5299   0.0139  (Å; length 8.313)
c =  -0.3157  -4.3322  12.9034  (Å; length 13.615)
element  fractional position   moment (μB)
Mn       0.4496 0.1568 0.3149  +4.10
Mn       0.5074 0.3617 0.1496  +4.12
Mn       0.4932 0.6387 0.8500  +4.12
Mn       0.0442 0.3400 0.1849  +4.10
Mn       0.9567 0.6603 0.8149  +4.10
Mn       0.0391 0.8623 0.6523  +4.15
Mn       0.9614 0.1380 0.3475  +4.15
Mn       0.5513 0.8435 0.6848  +4.10

Collinear spin orders in r²SCAN+U, polymorph S5: the lowest 14 of 28, each against parallel spins in its own supercell (rows of the matrix on the primitive cell)
supercell    spins             above parallel (meV a primitive cell)  gap (eV)
100/010/001  udududud          -149.718                               3.63
100/010/001  udddduuu          -145.564                               3.57
101/010/002  udududdddududduu  -125.885                               3.33
100/011/002  udddduuuuuududdd  -125.292                               3.53
110/020/001  duuuuuuuuddddddu  -120.811                               3.22
101/010/002  dudddduuududuudd  -119.943                               3.29
101/010/002  duudddduudduuuuu  -96.189                                3.30
101/010/002  uudduuduuduuddud  -94.057                                3.31
101/010/002  dudududuudududud  -90.057                                3.33
110/020/001  uduudduddudddudu  -89.607                                3.26
100/010/001  uudduudd          -87.827                                3.68
100/011/002  dduududuuuddudud  -87.584                                3.51
100/010/001  uuuduuud          -87.017                                3.52
100/010/001  uuudduuu          -85.694                                3.53

The order that is called the lowest from here on, polymorph S5
udududud in 100/010/001

Heisenberg fit, E = −Σ J s·s′ over pairs of unit spins within 7.0 Å, polymorph S5: 28 orders, rms energy 90.115 meV, rms miss of an order that is left out 4.640 meV
pair   distance (Å)  pairs a cell  J (meV)  error (meV)
Mn–Mn  3.06–3.12     4             -9.011   0.227
Mn–Mn  3.34–3.52     4             0.279    0.230
Mn–Mn  3.80–3.99     4             -1.549   0.217
Mn–Mn  4.37–4.52     4             -5.051   0.234
Mn–Mn  4.85–4.85     2             -4.949   0.365
Mn–Mn  5.23–5.39     4             -0.555   0.216
Mn–Mn  5.64–5.64     2             -1.618   0.351
Mn–Mn  5.85–5.96     4             -1.003   0.245
Mn–Mn  6.06–6.23     10            0.025    0.125
Mn–Mn  6.43–6.56     4             -0.255   0.215
Mn–Mn  6.65–6.78     8             0.035    0.145
Mn–Mn  6.85–6.96     10            0.046    0.111

Our DFT code, HSE06, polymorph S5, the lowest order, run in supercell 100/010/001
Crystal: 56 atoms, lattice volume = 706.028 Å³
Magnetization: 0.0000 μB (212.0000 up, 212.0000 down)
Absolute magnetization: 39.1689 μB (∫|ρ↑−ρ↓|, with the PAW one-centre terms)
E sigma→0 (E₀):  -80734.307407 eV

Our DFT code, HSE06, polymorph S5, a rival (udddduuu in 100/010/001), run in supercell 100/010/001
Crystal: 56 atoms, lattice volume = 706.028 Å³
Magnetization: 0.0000 μB (212.0000 up, 212.0000 down)
Absolute magnetization: 39.3047 μB (∫|ρ↑−ρ↓|, with the PAW one-centre terms)
E sigma→0 (E₀):  -80734.299898 eV

That rival above the lowest order, polymorph S5. It is the closest among the orders that fit one supercell with the lowest, kept their moments before the hybrid and differ from it in the fitted pairs' alignments. The hybrid's difference is rounded to a hundredth of a meV
functional  meV a primitive cell
r²SCAN+U    4.154
HSE06       7.510

Classical Monte Carlo on the fitted couplings, without anisotropy, polymorph S5. The order parameter m is the root of the spins' share in their strongest wavevector, and the other columns are the largest cell's. χ is from the net moment's mean square with nothing subtracted, so in a cell with a net moment it grows with the cell
T (K)  m, 384 spins  m, 1536 spins  m, 4800 spins  C (k_B a spin)  χ (μB/T a spin)  net moment / saturation  wavevector
8.61   0.892         0.883          0.880          1.12            0.02             0.003                    0 0 0
10.6   0.866         0.855          0.850          1.06            0.0198           0.003                    0 0 0
14.1   0.814         0.797          0.792          1.01            0.0195           0.004                    0 0 0
18.8   0.744         0.712          0.702          1.40            0.0196           0.004                    0 0 0
23.2   0.648         0.618          0.585          1.20            0.0224           0.005                    0 0 0
30.8   0.398         0.261          0.174          1.65            0.0218           0.006                    0 0 0
40.8   0.277         0.164          0.102          0.96            0.0191           0.006                    0 0 0.167
50.5   0.264         0.147          0.089          0.72            0.0246           0.008                    0 0 0.167
67     0.255         0.137          0.082          0.47            0.0192           0.008                    0.1 0.9 0.667

Peaks in that Monte Carlo, polymorph S5
spins  peak of m's variance (K)  maximum of smoothed C (K)  its height (k_B a spin)
384    29.36                     28.7                       1.59
1536   28.66                     28.7                       1.85
4800   28.61                     28.7                       1.54
peak of m's variance for 8 sets of couplings drawn from the fit's errors, each cooled through half as many temperatures, 384 spins (K): 23.95, 6.99, 30.99, 32.99, 29.13, 17.17, 32.29, 29.65
their standard deviation (K): 9.08
m at the lowest temperature (1.81 K), from the smallest cell to the largest: 0.979, 0.977, 0.976
the largest cell's strongest wavevector at the 43 temperatures below the peak: 0 0 0 at 43
its highest m there: 0.976

The lowest order after its own relaxation in r²SCAN+U+D4, polymorph S5
state         atoms  volume (Å³ an atom)  space group  E (eV)      gap (eV)  moments (μB)
lowest order  56     12.596               P-1          -80899.028  3.622     Mn +4.08,-4.12,+4.12,-4.09,+4.09,-4.14,+4.14,-4.08



Our DFT code, the lowest of the runs with spin–orbit coupling, polymorph S5. Fully relativistic potentials give this energy a zero of its own
Magnetization: |M| = 0.0000 μB,  M = (+0.0000, -0.0000, +0.0000) μB
E sigma→0 (E₀):  -80847.080224 eV
--- Hubbard shell moments (per corrected site; Tr N in electrons; μ in μ_B) ---
  shell 0 (Mn): Tr N=5.2034  μ_S=(-1.5001, +2.9314, +3.3675)  μ_L=(-0.0001, +0.0003, +0.0004)  μ=(-1.5002, +2.9317, +3.3679)
  shell 1 (Mn): Tr N=5.1914  μ_S=(+1.5068, -2.9444, -3.3826)  μ_L=(+0.0001, -0.0003, -0.0004)  μ=(+1.5069, -2.9447, -3.3830)
  shell 2 (Mn): Tr N=5.1913  μ_S=(-1.5068, +2.9445, +3.3826)  μ_L=(-0.0001, +0.0003, +0.0004)  μ=(-1.5069, +2.9448, +3.3831)
  shell 3 (Mn): Tr N=5.2054  μ_S=(+1.4996, -2.9304, -3.3664)  μ_L=(+0.0001, -0.0004, -0.0004)  μ=(+1.4997, -2.9308, -3.3668)
  shell 4 (Mn): Tr N=5.2053  μ_S=(-1.4996, +2.9305, +3.3665)  μ_L=(-0.0001, +0.0004, +0.0004)  μ=(-1.4998, +2.9309, +3.3669)
  (the other shells' lines are left out)



Our DFT code, high-frequency dielectric tensor by linear response in HSE06, polymorph S5, and the hybrid's share of exact exchange
  3.303    0.101    0.050
  0.101    3.987   -0.217
  0.050   -0.217    3.418
3 / trace = 3 / 10.708 = 0.28

On the structure relaxed in r2SCAN+EpsX+D4, polymorph S5 (56 atoms, P-1, 12.398 Å³ an atom). The gaps are between the points of a coarse k-mesh, and so are upper limits
method and order                E (eV)        gap (eV)  net moment (μB)  moments (μB)
r2SCAN+EpsX+D4, lowest order    -80880.57671  5.505     0.0              Mn +4.07,-4.11,+4.11,-4.08,+4.08,-4.14,+4.14,-4.07
r2SCAN+EpsX+D4, parallel spins  -80880.37662  5.017     40.0             O |m| 0.01 to 0.17 Mn +4.08,+4.11,+4.11,+4.09,+4.09,+4.14,+4.14,+4.08
HSE06+D4, lowest order          -80744.59782  4.054     0.0              Mn +4.01,-4.05,+4.05,-4.02,+4.02,-4.08,+4.08,-4.01

The lowest order's own cell after that relaxation, and its moments over 0.3 μB, polymorph S5
a =   7.2159   0.0474  -0.0184  (Å; length 7.216)
b =  -3.4848   7.4714   0.0255  (Å; length 8.244)
c =  -0.3380  -4.2905  12.8299  (Å; length 13.532)
element  fractional position   moment (μB)
Mn       0.4480 0.1569 0.3162  +4.07
Mn       0.5057 0.3589 0.1508  -4.11
Mn       0.4950 0.6414 0.8489  +4.11
Mn       0.0441 0.3418 0.1823  -4.08
Mn       0.9568 0.6585 0.8174  +4.08
Mn       0.0397 0.8597 0.6532  -4.14
Mn       0.9607 0.1405 0.3466  +4.14
Mn       0.5528 0.8434 0.6835  -4.07

Starting structure, polymorph S8, as r²SCAN+rVV10 relaxed it
atoms  volume (Å³ an atom)
28     12.383

Our DFT code, linear response in r²SCAN+U, polymorph S8, in a first state, with U in = Mn 4.0 eV, cell repeated 2×1×1
Crystal: 56 atoms, lattice volume = 693.430 Å³
Mn (atom 20 and its equivalents): n₀ = 5.1937, χ₀ = -0.0503 eV⁻¹, χ = -0.0424 eV⁻¹, U = 3.681 eV
Mn (atom 21 and its equivalents): n₀ = 5.1914, χ₀ = -0.0501 eV⁻¹, χ = -0.0421 eV⁻¹, U = 3.760 eV

Our DFT code, linear response in r²SCAN+U, polymorph S8, in the lowest state of the search below, with U in = Mn 3.72 eV, cell repeated 2×1×1
Crystal: 56 atoms, lattice volume = 693.430 Å³
Mn (atom 20 and its equivalents): n₀ = 5.1978, χ₀ = -0.0521 eV⁻¹, χ = -0.0436 eV⁻¹, U = 3.723 eV
Mn (atom 21 and its equivalents): n₀ = 5.1954, χ₀ = -0.0519 eV⁻¹, χ = -0.0433 eV⁻¹, U = 3.800 eV

U by element, polymorph S8. The U used comes from the state before the last search, as the mean over that element's sites, and the last column is how far it moves when recalculated in that search's lowest state
element  U used (eV)  from             change (eV)
Mn       3.72         linear response  0.04

Occupation-matrix control in r²SCAN+U, polymorph S8, Mn with 5 electrons: 5 of 5 starts converged (the shell has 1 high-spin filling), and the lowest 5 are listed
start                        above lowest (eV an ion)  gap (eV)  moments (μB)
↑ z2 xz yz x2-y2 xy, ↓ none  0.0000                    3.25      O |m| 0.01 to 0.12 Mn |m| 4.05 to 4.08
↑ xz yz x2-y2 xy, ↓ yz       1.8762                    2.41      Mn |m| 2.48 to 2.49
↑ xz yz x2-y2 xy, ↓ xz       2.1669                    1.58      Mn |m| 2.52 to 2.53
↑ xz yz xy, ↓ xz xy          2.3675                    3.22      Mn |m| 0.84 to 0.85
↑ xz yz xy, ↓ xz yz          2.3722                    3.16      Mn |m| 0.83 to 0.84

Our DFT code, U-ramping in r²SCAN+U, polymorph S8 (some columns)
ramp step   1: up U = 0.0000 eV  F+E_penalty+E_count = -40449.37628087 eV  (n_scf = 24, accepted)
ramp step   2: up U = 0.2500 eV  F+E_penalty+E_count = -40449.19960709 eV  (n_scf = 11, accepted)
ramp step   3: up U = 0.5000 eV  F+E_penalty+E_count = -40449.02674956 eV  (n_scf = 11, accepted)
ramp step   4: up U = 1.0000 eV  F+E_penalty+E_count = -40448.69202872 eV  (n_scf = 12, accepted)
ramp step   5: up U = 1.5000 eV  F+E_penalty+E_count = -40448.37125710 eV  (n_scf = 12, accepted)
ramp step   6: up U = 2.2500 eV  F+E_penalty+E_count = -40447.91454119 eV  (n_scf = 12, accepted)
ramp step   7: up U = 3.0000 eV  F+E_penalty+E_count = -40447.48503017 eV  (n_scf = 12, accepted)
ramp step   8: up U = 3.7200 eV  F+E_penalty+E_count = -40447.09629383 eV  (n_scf = 12, accepted)

The routes to the ground state at that U, polymorph S8. Each is named for its start, which the run is free to leave. The fillings tried have the nominal charge's count of electrons, or one within an electron of it. Where none of them beat the state that the search began with, an element's lowest filling is that state's
route                          E (eV)        gap (eV)  moments (μB)
lowest of all                  -40447.16827  3.496     Mn -4.07,+4.04,-4.07,+4.04
each element's lowest filling  -40447.09629  3.249     O |m| 0.01 to 0.12 Mn +4.08,+4.05,+4.08,+4.05
Our code's search              -40447.16827  3.496     Mn -4.07,+4.04,-4.07,+4.04
U-ramping                      -40447.09629  3.249     O |m| 0.01 to 0.12 Mn +4.08,+4.05,+4.08,+4.05

The state that goes on, after relaxation of the cell and atoms in r²SCAN+U+D4, polymorph S8
state      atoms  volume (Å³ an atom)  space group  E (eV)        gap (eV)  moments (μB)
filling 1  28     12.541               Pc           -40449.48784  3.233     O |m| 0.01 to 0.12 Mn +4.14,+4.11,+4.14,+4.11

The primitive cell to which the supercells and wavevectors below refer, and its spins, polymorph S8
a =  -0.0005  -3.6354  -0.0002  (Å; length 3.635)
b =  -7.5819  -0.0010  -0.0005  (Å; length 7.582)
c =   3.3853  -0.0002 -12.7398  (Å; length 13.182)
element  fractional position   moment (μB)
Mn       0.7315 0.0965 0.6180  +4.13
Mn       0.1359 0.7218 0.9471  +4.11
Mn       0.2675 0.0966 0.1180  +4.13
Mn       0.8635 0.7219 0.4471  +4.11

Collinear spin orders in r²SCAN+U, polymorph S8: the lowest 14 of 28, each against parallel spins in its own supercell (rows of the matrix on the primitive cell)
supercell    spins         above parallel (meV a primitive cell)  gap (eV)
100/010/001  udud          -61.374                                3.57
100/010/001  uudd          -60.150                                3.64
200/010/001  uudddduu      -56.195                                3.50
200/010/001  ududdudu      -55.867                                3.51
100/020/001  udduduud      -55.079                                3.57
100/020/001  uuuudddd      -53.955                                3.58
110/020/001  uudddduu      -53.406                                3.72
110/020/001  ududdudu      -52.833                                3.72
110/020/001  uuuudddd      -49.695                                3.44
110/020/001  udduduud      -49.170                                3.44
110/030/001  udududduduuu  -47.899                                3.45
110/030/001  uuudduuudddu  -47.811                                3.45
110/030/001  uuududddduuu  -47.741                                3.43
110/030/001  uuuuddduuudd  -47.703                                3.47

The order that is called the lowest from here on, polymorph S8
udud in 100/010/001

Heisenberg fit, E = −Σ J s·s′ over pairs of unit spins within 7.0 Å, polymorph S8: 28 orders, rms energy 45.158 meV, rms miss of an order that is left out 0.408 meV
pair   distance (Å)  pairs a cell  J (meV)  error (meV)
Mn–Mn  3.18–3.18     2             -7.012   0.033
Mn–Mn  3.64–3.64     4             -2.564   0.015
Mn–Mn  4.45–4.45     2             -4.303   0.042
Mn–Mn  5.18–5.18     2             -2.033   0.042
Mn–Mn  5.74–5.74     2             -0.217   0.033
Mn–Mn  5.77–5.77     2             -1.637   0.033
Mn–Mn  5.95–5.95     4             -0.069   0.022
Mn–Mn  6.16–6.16     2             -0.044   0.030
Mn–Mn  6.56–6.56     2             -0.038   0.032
Mn–Mn  6.66–6.67     2             -0.024   0.028
Mn–Mn  6.80–6.80     2             -0.026   0.029
Mn–Mn  6.87–6.87     2             -0.010   0.027

Our DFT code, HSE06, polymorph S8, the lowest order, run in supercell 100/010/001
Crystal: 28 atoms, lattice volume = 351.157 Å³
Magnetization: 0.0000 μB (106.0000 up, 106.0000 down)
Absolute magnetization: 19.6296 μB (∫|ρ↑−ρ↓|, with the PAW one-centre terms)
E sigma→0 (E₀):  -40367.120517 eV

Our DFT code, HSE06, polymorph S8, a rival (uudd in 100/010/001), run in supercell 100/010/001
Crystal: 28 atoms, lattice volume = 351.157 Å³
Magnetization: 0.0000 μB (106.0000 up, 106.0000 down)
Absolute magnetization: 19.6906 μB (∫|ρ↑−ρ↓|, with the PAW one-centre terms)
E sigma→0 (E₀):  -40367.117722 eV

That rival above the lowest order, polymorph S8. It is the closest among the orders that fit one supercell with the lowest, kept their moments before the hybrid and differ from it in the fitted pairs' alignments. The hybrid's difference is rounded to a hundredth of a meV
functional  meV a primitive cell
r²SCAN+U    1.224
HSE06       2.800

Classical Monte Carlo on the fitted couplings, without anisotropy, polymorph S8. The order parameter m is the root of the spins' share in their strongest wavevector, and the other columns are the largest cell's. χ is from the net moment's mean square with nothing subtracted, so in a cell with a net moment it grows with the cell
T (K)  m, 320 spins  m, 1152 spins  m, 4320 spins  C (k_B a spin)  χ (μB/T a spin)  net moment / saturation  wavevector
4      0.892         0.885          0.880          1.12            0.0638           0.004                    0 0 0
5      0.859         0.853          0.852          1.20            0.0526           0.004                    0 0 0
6.57   0.810         0.802          0.796          1.30            0.0411           0.004                    0 0 0
8.72   0.735         0.702          0.712          1.31            0.0402           0.004                    0 0 0
10.8   0.619         0.618          0.614          1.31            0.0336           0.004                    0 0 0
14.3   0.398         0.286          0.191          1.58            0.0282           0.005                    0 0 0
19     0.287         0.170          0.097          0.79            0.03             0.005                    0 0 0.167
23.5   0.248         0.148          0.083          0.65            0.027            0.006                    0.056 0 0.667
31.1   0.226         0.132          0.073          0.47            0.0258           0.006                    0.056 0 0.167

Peaks in that Monte Carlo, polymorph S8
spins  peak of m's variance (K)  maximum of smoothed C (K)  its height (k_B a spin)
320    12.96                     13.3                       1.58
1152   13.35                     12.4                       1.72
4320   13.29                     13.3                       1.84
peak of m's variance for 8 sets of couplings drawn from the fit's errors, each cooled through half as many temperatures, 320 spins (K): 13.25, 12.26, 11.79, 13.41, 13.79, 13.3, 13.69, 11.62
their standard deviation (K): 0.87
m at the lowest temperature (1.59 K), from the smallest cell to the largest: 0.956, 0.955, 0.955
the largest cell's strongest wavevector at the 33 temperatures below the peak: 0 0 0 at 33
its highest m there: 0.955

The lowest order after its own relaxation in r²SCAN+U+D4, polymorph S8
state         atoms  volume (Å³ an atom)  space group  E (eV)        gap (eV)  moments (μB)
lowest order  28     12.526               Pc           -40449.55366  3.582     Mn +4.12,-4.10,+4.12,-4.10


Our DFT code, the lowest of the runs with spin–orbit coupling, polymorph S8. Fully relativistic potentials give this energy a zero of its own
Magnetization: |M| = 0.0000 μB,  M = (-0.0000, -0.0000, -0.0000) μB
E sigma→0 (E₀):  -40423.563727 eV
--- Hubbard shell moments (per corrected site; Tr N in electrons; μ in μ_B) ---
  shell 0 (Mn): Tr N=5.1956  μ_S=(+3.9105, -0.0000, -2.6654)  μ_L=(+0.0005, -0.0000, -0.0004)  μ=(+3.9111, -0.0000, -2.6658)
  shell 1 (Mn): Tr N=5.1933  μ_S=(-3.9053, -0.0000, +2.6619)  μ_L=(-0.0003, +0.0000, +0.0003)  μ=(-3.9056, +0.0000, +2.6621)
  shell 2 (Mn): Tr N=5.1956  μ_S=(+3.9105, +0.0000, -2.6654)  μ_L=(+0.0005, +0.0000, -0.0004)  μ=(+3.9110, +0.0000, -2.6658)
  shell 3 (Mn): Tr N=5.1933  μ_S=(-3.9053, +0.0000, +2.6619)  μ_L=(-0.0003, -0.0000, +0.0003)  μ=(-3.9056, -0.0000, +2.6621)



Our DFT code, high-frequency dielectric tensor by linear response in HSE06, polymorph S8, and the hybrid's share of exact exchange
  4.007    0.000    0.243
  0.000    3.318    0.000
  0.243    0.000    3.409
3 / trace = 3 / 10.734 = 0.279
Our DFT code warned that the k-mesh looks too coarse for this response.

On the structure relaxed in r2SCAN+EpsX+D4, polymorph S8 (28 atoms, Pc, 12.265 Å³ an atom). The gaps are between the points of a coarse k-mesh, and so are upper limits
method and order                E (eV)        gap (eV)  net moment (μB)  moments (μB)
r2SCAN+EpsX+D4, lowest order    -40440.3423   5.551     0.0              Mn +4.11,-4.08,+4.11,-4.08
r2SCAN+EpsX+D4, parallel spins  -40440.24751  5.213     20.0             O |m| 0.01 to 0.16 Mn +4.12,+4.09,+4.12,+4.09
HSE06+D4, lowest order          -40372.32965  4.092     0.0              Mn +4.05,-4.02,+4.05,-4.02

The lowest order's own cell after that relaxation, and its moments over 0.3 μB, polymorph S8
a =  -0.0000  -3.6177  -0.0000  (Å; length 3.618)
b =  -7.5221  -0.0000   0.0042  (Å; length 7.522)
c =   3.3664  -0.0000 -12.6220  (Å; length 13.063)
element  fractional position   moment (μB)
Mn       0.7305 0.0938 0.6175  +4.11
Mn       0.1331 0.7246 0.9478  -4.08
Mn       0.2688 0.0938 0.1175  +4.11
Mn       0.8662 0.7246 0.4478  -4.08
